# More states and competing phases in DFT: TiXeO3

DFT here is VASP in r²SCAN+rVV10.

S3273, as DFT relaxed it:
Pm; a 3.586, b 3.177, c 13.954, α 90.0, β 91.9, γ 90.0
Ti 1a 0.601 0.000 0.582
Ti 1b 0.080 0.500 0.418
Xe 1a 0.622 0.000 0.876
Xe 1b 0.154 0.500 0.125
O 1a 0.373 0.000 0.348
O 1b 0.912 0.500 0.652
O 1b 0.308 0.500 0.652
O 1a 0.768 0.000 0.347
O 1b 0.589 0.500 0.483
O 1a 0.093 0.000 0.517
Ti has 8 O at 2.01–2.16 Å; O–O contacts of 1.42 Å.

The relaxation of S3273 on the coarser k-mesh, printed by the script:
step   energy/eV  volume/Å³  force/(eV/Å)  pressure/GPa  cycles
   1  -127.63345    158.215        0.3617          1.21      17
   2  -127.62946    161.385        0.3452         0.656      17
   3  -127.64745    159.181        0.0477        -0.095      13
   4  -127.64797    158.888        0.0158         0.116      22

VASP's OSZICAR for S3273, on the final 7×7×2 k-mesh:
       N       E                     dE             d eps       ncg     rms          rms(c)
DAV:   1    -0.129016211369E+03   -0.12902E+03   -0.45827E+00  6076   0.381E+01    0.736E+00
DAV:   2    -0.128196075857E+03    0.82014E+00   -0.42850E+00  6296   0.354E+01    0.702E+00
DAV:   3    -0.127719748933E+03    0.47633E+00   -0.22431E+00  6360   0.242E+01    0.151E+00
DAV:   4    -0.127694049100E+03    0.25700E-01   -0.10683E-01  6160   0.383E+00    0.826E-01
DAV:   5    -0.127680318369E+03    0.13731E-01   -0.16902E-02  6392   0.193E+00    0.530E-01
DAV:   6    -0.127669435735E+03    0.10883E-01   -0.12008E-02  6328   0.169E+00    0.263E-01
DAV:   7    -0.127665930049E+03    0.35057E-02   -0.56923E-03  6008   0.697E-01    0.166E-01
DAV:   8    -0.127663169649E+03    0.27604E-02   -0.28544E-03  6376   0.651E-01    0.902E-02
DAV:   9    -0.127663377417E+03   -0.20777E-03   -0.15257E-03  5672   0.407E-01    0.508E-02
DAV:  10    -0.127663207953E+03    0.16946E-03   -0.41657E-04  5416   0.223E-01    0.400E-02
DAV:  11    -0.127663182047E+03    0.25906E-04   -0.12720E-04  5556   0.108E-01    0.115E-02
DAV:  12    -0.127663188706E+03   -0.66595E-05   -0.25659E-05  4536   0.572E-02    0.169E-02
DAV:  13    -0.127663181916E+03    0.67902E-05   -0.12263E-05  3296   0.388E-02    0.602E-03
DAV:  14    -0.127663180327E+03    0.15888E-05   -0.30979E-06  2472   0.323E-02
   1 F= -.12766318E+03 E0= -.12766277E+03  d E =-.823866E-03

S28, as DFT relaxed it:
P1; a 7.432, b 8.974, c 20.465, α 95.3, β 92.2, γ 90.1
Ti 0.474 0.869 0.548
Ti 0.713 0.013 0.439
Ti 0.474 0.203 0.548
Ti 0.713 0.346 0.440
Ti 0.474 0.536 0.548
Ti 0.713 0.680 0.439
Ti 0.974 0.869 0.548
Ti 0.213 0.013 0.439
Ti 0.974 0.203 0.548
Ti 0.213 0.346 0.440
Ti 0.974 0.536 0.548
Ti 0.213 0.680 0.439
Xe 0.412 0.193 0.910
Xe 0.444 0.818 0.237
Xe 0.250 0.462 0.749
Xe 0.443 0.309 0.247
Xe 0.243 0.947 0.736
Xe 0.867 0.772 0.072
Xe 0.931 0.436 0.915
Xe 0.940 0.056 0.248
Xe 0.750 0.705 0.750
Xe 0.949 0.567 0.246
Xe 0.742 0.210 0.736
Xe 0.343 0.524 0.069
O 0.135 0.162 0.104
O 0.706 0.169 0.389
O 0.721 0.863 0.518
O 0.466 0.686 0.469
O 0.156 0.784 0.882
O 0.479 0.713 0.598
O 0.850 0.030 0.939
O 0.707 0.502 0.389
O 0.721 0.196 0.518
O 0.466 0.019 0.469
O 0.108 0.143 0.045
O 0.479 0.046 0.598
O 0.176 0.815 0.941
O 0.709 0.835 0.389
O 0.721 0.530 0.518
O 0.466 0.353 0.469
O 0.751 0.305 0.055
O 0.480 0.380 0.598
O 0.505 0.039 0.071
O 0.209 0.169 0.389
O 0.221 0.863 0.518
O 0.966 0.685 0.469
O 0.582 0.761 0.920
O 0.980 0.713 0.598
O 0.759 0.309 0.115
O 0.209 0.502 0.389
O 0.221 0.196 0.518
O 0.966 0.020 0.469
O 0.417 0.925 0.061
O 0.979 0.046 0.598
O 0.514 0.639 0.911
O 0.206 0.835 0.389
O 0.221 0.530 0.518
O 0.966 0.352 0.469
O 0.856 0.014 0.879
O 0.979 0.380 0.598
Ti has 6 O at 1.81–2.20 Å; O–O contacts of 1.21 Å; Ti–Ti contacts of 2.99 Å.

The relaxation of S28 on the coarser k-mesh, printed by the script:
step   energy/eV  volume/Å³  force/(eV/Å)  pressure/GPa  cycles
   1   -786.4741   1382.518        0.2827         0.121      25
   2   -786.4803   1366.568        0.2877         0.285      16
   3  -786.52649   1359.144        0.0581         0.111      15
   4  -786.53176   1360.377        0.0658        -0.017      15
   5  -786.53712   1357.997        0.0295         0.004      14

VASP's OSZICAR for S28, on the final 3×3×1 k-mesh:
       N       E                     dE             d eps       ncg     rms          rms(c)
DAV:   1     0.858474932896E+04    0.85847E+04   -0.20885E+05  6555   0.165E+03
DAV:   2     0.118768821959E+04   -0.73971E+04   -0.69484E+04 10125   0.921E+02
DAV:   3    -0.774490128783E+03   -0.19622E+04   -0.18791E+04 11730   0.572E+02
DAV:   4    -0.104962141095E+04   -0.27513E+03   -0.26575E+03 11700   0.224E+02
DAV:   5    -0.108032617193E+04   -0.30705E+02   -0.29934E+02 11730   0.777E+01
DAV:   6    -0.108494708217E+04   -0.46209E+01   -0.45098E+01 11565   0.242E+01    0.614E+01
DAV:   7    -0.813242275875E+03    0.27170E+03   -0.85620E+01 10875   0.553E+01    0.370E+01
DAV:   8    -0.798834087785E+03    0.14408E+02   -0.31946E+02 11490   0.726E+01    0.421E+01
DAV:   9    -0.787715911275E+03    0.11118E+02   -0.81598E+01 11175   0.676E+01    0.140E+01
DAV:  10    -0.792730272897E+03   -0.50144E+01   -0.32642E+01 11640   0.233E+01    0.170E+01
DAV:  11    -0.786556636684E+03    0.61736E+01   -0.10770E+01 11685   0.205E+01    0.517E+00
DAV:  12    -0.786533719975E+03    0.22917E-01   -0.25673E+00 11775   0.751E+00    0.234E+00
DAV:  13    -0.786575565807E+03   -0.41846E-01   -0.50995E-01 11205   0.284E+00    0.141E+00
DAV:  14    -0.786571880630E+03    0.36852E-02   -0.76185E-02 11880   0.188E+00    0.932E-01
DAV:  15    -0.786555051292E+03    0.16829E-01   -0.70246E-02 11535   0.166E+00    0.461E-01
DAV:  16    -0.786556671752E+03   -0.16205E-02   -0.27240E-02 10980   0.627E-01    0.558E-01
DAV:  17    -0.786550832017E+03    0.58397E-02   -0.96979E-03 11595   0.699E-01    0.134E-01
DAV:  18    -0.786550309711E+03    0.52231E-03   -0.24250E-03 11145   0.261E-01    0.134E-01
DAV:  19    -0.786549944796E+03    0.36492E-03   -0.14675E-03 11715   0.291E-01    0.115E-01
DAV:  20    -0.786549748629E+03    0.19617E-03   -0.38007E-04 10200   0.110E-01    0.742E-02
DAV:  21    -0.786549560762E+03    0.18787E-03   -0.42281E-04  9570   0.830E-02    0.346E-02
DAV:  22    -0.786549515318E+03    0.45443E-04   -0.16628E-04  7095   0.508E-02    0.252E-02
DAV:  23    -0.786549473014E+03    0.42305E-04   -0.51525E-05  5610   0.377E-02    0.206E-02
DAV:  24    -0.786549444202E+03    0.28811E-04   -0.36986E-05  5295   0.319E-02    0.191E-02
DAV:  25    -0.786549414942E+03    0.29260E-04   -0.11311E-05  4305   0.306E-02    0.148E-02
DAV:  26    -0.786549392114E+03    0.22828E-04   -0.71432E-05  6540   0.275E-02    0.116E-02
DAV:  27    -0.786549385705E+03    0.64084E-05   -0.14973E-05  4275   0.267E-02
   1 F= -.78654939E+03 E0= -.78654939E+03  d E =-.127427E-39  mag=    12.0009
